# A search for the first decomposition for S6: CoSn4S2N2O12

Its self-consistent runs, the preliminary ones and those for corrections included. Energies and band edges depend on the cutoff and k-points, and different programs and functionals share no zero
| Program | Functional | Cutoff (eV) | Cell | Å³/atom | k-points | Energy (eV) | Pressure (GPa) | Largest force (eV/Å) |
| --- | --- | --- | --- | --- | --- | --- | --- | --- |
| VASP | r2scan+rvv10 (spin) | 500 | N4 | 22.291 | 15 | −36.05273 |  | 0.8849 |
| VASP | r2scan+rvv10 | 600 | N4 | 20.298 | 9 | −36.10098 | 0.019 | 0.0264 |
| VASP | r2scan+rvv10 | 600 | N4 | 20.013 | 9 | −36.10137 | 0.050 | 0.0315 |
| VASP | r2scan+rvv10 | 600 | N4 | 20.013 | 39 | −36.10162 | −0.013 | 0.0309 |
| VASP | r2scan+rvv10 (spin) | 500 | Co4S8 | 14.048 | 6 | −124.21548 |  | 0.1117 |
| VASP | r2scan+rvv10 (spin) | 600 | Co4S8 | 13.936 | 8 | −124.44558 | −0.133 | 0.0024 |
| VASP | r2scan+rvv10 | 500 | Co4S8 | 13.936 | 15 | −122.86960 |  | 0.4805 |
| VASP | r2scan+rvv10 (spin) | 500 | Co4S8 | 13.936 | 15 | −124.26033 |  | 0.0087 |
| VASP | r2scan+rvv10 (spin) | 500 | Co4S8 | 13.936 | 35 | −123.89811 |  | 0.2230 |
| VASP | r2scan+rvv10 (spin) | 500 | Co8S16 | 13.936 | 14 | −247.52652 |  | 0.1661 |
| VASP | r2scan+rvv10 (spin) | 500 | Co4S8 | 15.904 | 15 | −123.17196 |  | 0.5692 |
| VASP | r2scan+rvv10 (spin) | 500 | Co4S8 | 15.904 | 35 | −122.94404 |  | 0.7865 |
| VASP | r2scan+rvv10 (spin) | 500 | Co8S16 | 15.904 | 14 | −245.49771 |  | 0.5602 |
| VASP | r2scan+rvv10 (spin) | 600 | Co4S8 | 13.936 | 22 | −124.42160 | −0.118 | 0.0097 |
| VASP | r2scan+rvv10 (spin) | 500 | Sn2O4 | 12.091 | 15 | −83.33456 |  | 0.0493 |
| VASP | r2scan+rvv10 | 600 | Sn2O4 | 12.022 | 12 | −83.33614 | −0.017 | 0.0026 |
| VASP | r2scan+rvv10 | 600 | Sn2O4 | 12.022 | 42 | −83.34061 | 0.068 | 0.0047 |
| VASP | r2scan+rvv10 (spin) | 500 | Co4S6O24 | 12.413 | 4 | −284.83486 |  | 0.7709 |
| VASP | r2scan+rvv10 (spin) | 600 | Co4S6O24 | 12.573 | 4 | −286.02708 | 0.018 | 0.0254 |
| VASP | r2scan+rvv10 (spin) | 600 | Co4S6O24 | 12.573 | 13 | −286.02690 | −0.108 | 0.0249 |
| VASP | r2scan+rvv10 | 500 | Co4S6O24 | 12.573 | 6 | −282.85403 |  | 1.0665 |
| VASP | r2scan+rvv10 (spin) | 500 | Co4S6O24 | 12.573 | 6 | −285.72194 |  | 0.0280 |
| VASP | r2scan+rvv10 (spin) | 500 | Co4S6O24 | 12.573 | 6 | −285.71690 |  | 0.0671 |
| VASP | r2scan+rvv10 (spin) | 500 | Co4S6O24 | 12.573 | 6 | −285.86863 |  | 0.0945 |
| VASP | r2scan+rvv10 (spin) | 500 | Co4S6O24 | 12.573 | 6 | −285.86251 |  | 0.0787 |
| VASP | r2scan+rvv10 | 600 | Co4S6O24 | 11.500 | 4 | −284.59204 | −0.064 | 0.0124 |
| VASP | r2scan+rvv10 (spin) | 600 | Co4S6O24 | 12.573 | 13 | −286.17321 | −0.264 | 0.0906 |
| VASP | r2scan+rvv10 | 600 | Co4S6O24 | 11.500 | 13 | −284.59343 | −0.111 | 0.0126 |
| VASP | r2scan+rvv10 (spin) | 500 | Sn4S6O24 | 15.006 | 4 | −332.94547 |  | 0.1869 |
| VASP | r2scan+rvv10 | 600 | Sn4S6O24 | 13.463 | 4 | −333.37970 | −0.091 | 0.0116 |
| VASP | r2scan+rvv10 | 600 | Sn4S6O24 | 13.383 | 4 | −333.38032 | 0.046 | 0.0088 |
| VASP | r2scan+rvv10 | 600 | Sn4S6O24 | 13.383 | 14 | −333.38139 | −0.006 | 0.0095 |
| VASP | r2scan+rvv10 | 600 | S1O2 | 650.000 | 1 | −22.10578 | 0.001 | 0.0071 |
| VASP | r2scan+rvv10 (spin) | 500 | Co6O8 | 9.299 | 8 | −144.51949 |  | 2.2660 |
| VASP | r2scan+rvv10 (spin) | 600 | Co6O8 | 10.118 | 8 | −146.25480 | 0.185 | 0.0131 |
| VASP | r2scan+rvv10 | 500 | Co6O8 | 10.118 | 10 | −143.60257 |  | 1.1182 |
| VASP | r2scan+rvv10 (spin) | 500 | Co6O8 | 10.118 | 10 | −146.04806 |  | 0.0363 |
| VASP | r2scan+rvv10 (spin) | 500 | Co6O8 | 10.118 | 10 | −147.43655 |  | 2.3383 |
| VASP | r2scan+rvv10 (spin) | 500 | Co6O8 | 10.118 | 18 | −146.40440 |  | 0.2384 |
| VASP | r2scan+rvv10 (spin) | 500 | Co6O8 | 10.118 | 10 | −146.95615 |  | 0.2583 |
| VASP | r2scan+rvv10 (spin) | 600 | Co6O8 | 9.227 | 8 | −149.39806 | 0.237 | 0.0001 |
| VASP | r2scan+rvv10 | 500 | Co6O8 | 9.227 | 8 | −145.11274 |  | 0.6344 |
| VASP | r2scan+rvv10 (spin) | 500 | Co6O8 | 9.227 | 8 | −149.16193 |  | 0.0010 |
| VASP | r2scan+rvv10 (spin) | 500 | Co6O8 | 9.227 | 8 | −149.19754 |  | 0.0037 |
| VASP | r2scan+rvv10 (spin) | 500 | Co12O16 | 9.227 | 8 | −298.32413 |  | 0.0507 |
| VASP | r2scan+rvv10 (spin) | 500 | Co6O8 | 10.530 | 10 | −145.31103 |  | 1.7667 |
| VASP | r2scan+rvv10 (spin) | 500 | Co6O8 | 10.530 | 10 | −145.94015 |  | 1.8756 |
| VASP | r2scan+rvv10 (spin) | 500 | Co6O8 | 10.530 | 18 | −145.72201 |  | 1.2954 |
| VASP | r2scan+rvv10 (spin) | 600 | Co6O8 | 9.227 | 16 | −149.43179 | −0.048 | 0.0045 |
